# Thermal expansion and heat capacity: KRb3Ca6Au2F18, polymorph S5

The nominal charges in KRb3Ca6Au2F18 are K +1, Rb +1, Ca +2, Au +1 and F -1.

Thermal expansion and heat capacity of polymorph S5, from harmonic phonons in the learned potential
| At 300 K | Value | Error bar | The bar covers |
| --- | --- | --- | --- |
| Volume expansion, first order (10⁻⁶/K) | 50.8 | ±12.1 | supercell, mesh and strain; the two theories |
| Volume expansion, quasi-harmonic over volume (10⁻⁶/K) | 62.6 | ±11.8 | the two theories; the fit's range |
| Grüneisen parameter, αBV/Cv | 1.15 | ±0.28 | supercell, mesh and strain; the two theories |
| Cp (J/(K mol of atoms)) | 22.65 | ±0.21 | supercell, mesh and strain; the expansion's bar |
| Vibrational entropy (J/(K mol of atoms)) | 29.37 | ±0.01 | supercell, mesh and strain |
| Static bulk modulus (GPa) | 51.2 | ±0.1 | supercell, mesh and strain |
| Bulk modulus, quasi-harmonic over volume (GPa) | 45.0 | ±0.1 | the fit's range |
| Cp (J/(g K)) | 0.534 | ±0.005 | supercell, mesh and strain; the expansion's bar |
| Debye temperature of the hot limit, from the mean square frequency (K) | 473 | not calculated | nothing |

Linear expansion of S5 at 300 K, to first order (10⁻⁶/K)
| Run | Along a | Along b | Along c | Least principal value | Middle | Greatest |
| --- | --- | --- | --- | --- | --- | --- |
| Main | 19.4 | 24.8 | 6.5 | 6.3 | 19.7 | 24.8 |
| Repeated with other settings | 23.0 | 15.6 | 9.6 | 9.4 | 15.6 | 23.3 |

Against temperature
| T (K) | Volume expansion, first order (10⁻⁶/K) | Volume expansion, quasi-harmonic over volume (10⁻⁶/K) | Cp, first order (J/(g K)) | Bulk modulus, quasi-harmonic over volume (GPa) |
| --- | --- | --- | --- | --- |
| 100 | 26.3 | 31.1 | 0.295 | 48.9 |
| 200 | 44.5 | 52.6 | 0.469 | 47.1 |
| 300 | 50.8 | 62.6 | 0.534 | 45.0 |
| 400 | 53.4 | 69.4 | 0.565 | 42.8 |
| 600 | 55.4 | 81.9 | 0.594 | 38.2 |
| 900 | 56.3 | 107.5 | 0.616 | 30.6 |

Sources of the error bar on the first-order volume expansion of S5, added in quadrature
| Source | Arithmetic | Change (10⁻⁶/K) |
| --- | --- | --- |
| supercell, mesh and strain | 48.27 − 50.77 | −2.50 |
| the two theories | 62.56 − 50.77 | 11.79 |

Limits and warnings
No bar covers anharmonicity beyond the quasi-harmonic level or the functional's error.
In S5 47% of the rms force at 600 K isn't harmonic, so its values at that temperature and above are rough.
For K in S5 40% of the rms force isn't harmonic at 300 K, so that element's motion is rough from there.
No separate long-range electric term is added to the phonons, so the splitting of longitudinal from transverse optical modes is missing at Γ and rough near it.
Values above room temperature assume that the phase survives.

Wall time and hardware
The relaxation and the phonons at rest, under strain and at each volume, with their tests, in the learned potential, for S5 (60 atoms in the cell): 458 s on one H100 and 20 CPU cores, both shared with up to five other calculations.
